# Powder patterns and thermal motion: TlAgAs3AuO9, polymorph S49

DFT here is VASP in r²SCAN+rVV10.

The nominal charges in TlAgAs3AuO9 are Tl +1, Ag +1, As +5, Au +1 and O -2.

Conventional cell of polymorph S49 at 300 K, from DFT's static cell and the learned potential's expansion by zero-point and thermal motion together
| Space group | a (Å) | b | c | α (°) | β | γ |
| --- | --- | --- | --- | --- | --- | --- |
| C2/m | 14.665 | 8.449 | 13.775 | 90.0 | 108.7 | 90.0 |

Its highest X-ray peaks from 2θ = 3.1° to 70°, simulated for a wavelength of 1.5406 Å and lines 0.12° wide, each given by the reflection that adds the most at its top, and how far the learned potential's own cell would shift that
| h k l | d (Å) | 2θ (°) | Peak's height (highest = 100) | Shift in 2θ (°) |
| --- | --- | --- | --- | --- |
| 0 2 2 | 3.546 | 25.09 | 100 | 0.09 |
| 0 0 4 | 3.262 | 27.32 | 41 | −0.04 |
| 3 1 2 | 3.080 | 28.96 | 53 | 0.05 |
| 3 1 −4 | 2.986 | 29.90 | 59 | 0.11 |
| 3 3 −2 | 2.391 | 37.59 | 58 | 0.23 |
| 3 3 −6 | 1.766 | 51.71 | 32 | 0.17 |

Mean square displacements in S49 at 300 K, in the learned potential (Å²)
| O | As | Ag | Au | Tl |
| --- | --- | --- | --- | --- |
| 0.0071 | 0.0051 | 0.0175 | 0.0075 | 0.0136 |

Limits and warnings
Texture, absorption, anomalous scattering and diffuse scattering are left out.
With the force constants interpolated between the supercell's own wave vectors, S49 has imaginary modes down to 0.33i THz, which are left out of any sum that meets them. At q = (0, 0, 1/5) in the conventional cell's reciprocal axes, interpolation gives 0.33i THz, and a supercell that holds that wave vector gives 0.14 THz. So that mode is an artefact of the interpolation. False softness tends to overstate the atoms' thermal motion, and makes other values that hang on the lowest modes less sure.
For Ag in S49 43% of the rms force isn't harmonic at 300 K, so that element's motion is rough from there.
No separate long-range electric term is added to the phonons, so the splitting of longitudinal from transverse optical modes is missing at Γ and rough near it.
